# Thermal conductivity of the lattice: FeCuNiO3, polymorph S252

The nominal charges in FeCuNiO3 are Fe +2, Cu +2, Ni +2 and O -2.

Thermal conductivity of the lattice of polymorph S252, from three-phonon and isotope scattering in the learned potential (phono3py, relaxation times, with the terms between branches)
| T (K) | Mean over directions (W/(m K)) | Share from coherence between branches |
| --- | --- | --- |
| 100 | 40.8 | 1% |
| 200 | 14.5 | 4% |
| 300 | 9.07 | 9% |
| 600 | 4.77 | 19% |
| 900 | 3.47 | 27% |

At 300 K, in W/(m K)
| Mean | Error bar | Along a | Along b | Along c | Mean with 30 nm grains |
| --- | --- | --- | --- | --- | --- |
| 9 | ±6 | 7.25 | 6.45 | 13.5 | 3.98 |

Sources of the error bar of S252, added in quadrature
| Source | Arithmetic | Change (W/(m K)) |
| --- | --- | --- |
| Mesh, carried on to an endless one | (9.069 − 5.494)/(∛(150/40) − 1) | 6.458 |
| Range of the constants | 5.576 − 5.494 | 0.082 |

Diffusivity κ/C and effusivity √(κC) of S252, from the mean conductivity and the harmonic heat capacity
| T (K) | κ (W/(m K)) | C (MJ/(m³ K)) | Diffusivity (mm²/s) | Effusivity (W √s/(m² K)) |
| --- | --- | --- | --- | --- |
| 100 | 40.8 | 1.33 | 30.7 | 7370 |
| 300 | 9.07 | 3.15 | 2.88 | 5340 |
| 600 | 4.77 | 3.72 | 1.28 | 4210 |

The modes of S252 at 300 K, with medians weighted by the heat carried as particles
| Median frequency (THz) | Speed (km/s) | Lifetime (ps) | Mean free path (nm) |
| --- | --- | --- | --- |
| 1.7 | 2.92 | 19 | 64 |

Anharmonicity of S252
| T (K) | Width ÷ frequency, capped at 100%, mean by heat capacity | Heat capacity in overdamped modes | Anharmonic share of the rms force |
| --- | --- | --- | --- |
| 100 | 0.3% | 0.0% | 19% |
| 300 | 1.8% | 0.0% | 24% |
| 600 | 3.7% | 0.0% | 33% |

Limits and warnings
The bar is the mean's alone, and covers the mesh and the range of the third-order constants, but those constants weren't tested against DFT for S252. It doesn't cover the harmonic supercell's size, four-phonon scattering, the shift of frequencies with temperature or defects, which may matter more.
Along the cell's longest repeat S252 conducts 13.5 W/(m K) at 300 K on the main mesh, and 3.03 on the coarser one. The main mesh is fine along that line and coarse across it, which can overstate the sound waves that run that way. So that value and the anisotropy aren't converged.
In S252 a coarser mesh changes the value at 300 K by −39%, so it isn't converged to better than that.
In S252 a single mode and its images carry 16% of the particle part, which a finer mesh may change.
This is the lattice's part alone. If it is a metal, as in the DFT that relaxed it, the electrons carry heat too and scatter the phonons, and both are left out.
The potential has no spins, so magnetic order, its heat capacity and its coupling to the lattice are left out.
No separate long-range electric term is added to the phonons, so the splitting of longitudinal from transverse optical modes is missing at Γ and rough near it.
The values are for a perfect crystal, and assume that the phase survives at each temperature.

Wall time and hardware
The test of anharmonicity, the third-order constants and phono3py's three runs, in the learned potential, for S252 (48 atoms in the cell): 5,727 s on one H100 and 20 CPU cores, both shared with up to five other calculations.
